# A shear to the peak of the stress for S81: NaB4SbF16

Its self-consistent runs. A gap that is reported also takes in k-points off these meshes
| Program | Functional | Cutoff (eV) | Cell | Å³/atom | k-points | Energy (eV) | Band edges on its mesh (eV) | Pressure (GPa) | Largest force (eV/Å) |
| --- | --- | --- | --- | --- | --- | --- | --- | --- | --- |
| Our DFT code | r2scan+rvv10 | 500 | Na2Sb2B8F32 | 12.118 | 19 | −43160.17176 | −0.2697 6.1967 | 0.081 | 0.0013 |
| Our DFT code | r2scan+rvv10 | 500 | Na2Sb2B8F32 | 12.239 | 19 | −43160.16966 | −0.3532 6.1080 | −0.174 | 0.0014 |
| Our DFT code | r2scan+rvv10 | 500 | Na2Sb2B8F32 | 12.239 | 19 | −43160.16433 | −0.3855 6.0503 | −0.217 | 0.0010 |
| Our DFT code | r2scan+rvv10 | 500 | Na2Sb2B8F32 | 12.239 | 19 | −43160.16798 | −0.3703 6.1097 | −0.121 | 0.0018 |
| Our DFT code | r2scan+rvv10 | 500 | Na2Sb2B8F32 | 12.118 | 19 | −43160.16906 | −0.2776 6.1673 | 0.064 | 0.0021 |
| Our DFT code | r2scan+rvv10 | 500 | Na2Sb2B8F32 | 12.118 | 19 | −43160.16951 | −0.2744 6.1970 | 0.083 | 0.0014 |
| Our DFT code | r2scan+rvv10 | 500 | Na2Sb2B8F32 | 12.154 | 19 | −43160.17264 | −0.2944 6.1681 | −0.003 | 0.0021 |
| Our DFT code | r2scan+rvv10 | 500 | Na2Sb2B8F32 | 12.263 | 19 | −43160.11744 | −0.3880 6.1012 | −0.049 | 0.0009 |
| Our DFT code | r2scan+rvv10 | 500 | Na2Sb2B8F32 | 12.265 | 19 | −43160.11999 | −0.3979 6.1116 | −0.014 | 0.0017 |
| Our DFT code | r2scan+rvv10 | 500 | Na2Sb2B8F32 | 12.259 | 19 | −43160.11997 | −0.3950 6.1168 | −0.001 | 0.0007 |
| Our DFT code | r2scan+rvv10 | 500 | Na2Sb2B8F32 | 12.398 | 19 | −43159.99623 | −0.4368 6.1343 | 0.036 | 0.0008 |
| Our DFT code | r2scan+rvv10 | 500 | Na2Sb2B8F32 | 12.393 | 19 | −43160.00100 | −0.4143 6.1749 | 0.056 | 0.0006 |
| Our DFT code | r2scan+rvv10 | 500 | Na2Sb2B8F32 | 12.419 | 19 | −43160.00277 | −0.4246 6.1746 | 0.015 | 0.0018 |
| Our DFT code | r2scan+rvv10 | 500 | Na2Sb2B8F32 | 12.428 | 19 | −43160.00293 | −0.4306 6.1692 | 0.003 | 0.0016 |
| Our DFT code | r2scan+rvv10 | 500 | Na2Sb2B8F32 | 12.600 | 19 | −43159.84696 | −0.4551 6.1599 | 0.049 | 0.0006 |
| Our DFT code | r2scan+rvv10 | 500 | Na2Sb2B8F32 | 12.624 | 19 | −43159.85726 | −0.4606 6.1593 | −0.049 | 0.0014 |
| Our DFT code | r2scan+rvv10 | 500 | Na2Sb2B8F32 | 12.600 | 19 | −43159.85723 | −0.4362 6.1859 | −0.010 | 0.0018 |
| Our DFT code | r2scan+rvv10 | 500 | Na2Sb2B8F32 | 12.590 | 19 | −43159.85662 | −0.4213 6.2017 | 0.016 | 0.0010 |
| Our DFT code | r2scan+rvv10 | 500 | Na2Sb2B8F32 | 12.537 | 19 | −43159.85010 | −0.3162 6.3029 | 0.180 | 0.0006 |
| Our DFT code | r2scan+rvv10 | 500 | Na2Sb2B8F32 | 12.576 | 19 | −43159.85433 | −0.3729 6.2502 | 0.109 | 0.0019 |
| Our DFT code | r2scan+rvv10 | 500 | Na2Sb2B8F32 | 12.600 | 19 | −43159.85430 | −0.3808 6.2385 | 0.103 | 0.0020 |
| Our DFT code | r2scan+rvv10 | 500 | Na2Sb2B8F32 | 12.708 | 19 | −43159.85164 | −0.4361 6.1662 | 0.034 | 0.0019 |
| Our DFT code | r2scan+rvv10 | 500 | Na2Sb2B8F32 | 12.736 | 19 | −43159.85443 | −0.4757 6.1313 | −0.011 | 0.0018 |
| Our DFT code | r2scan+rvv10 | 500 | Na2Sb2B8F32 | 12.728 | 19 | −43159.85423 | −0.4678 6.1389 | 0.001 | 0.0006 |
| Our DFT code | r2scan+rvv10 | 500 | Na2Sb2B8F32 | 12.344 | 19 | −43160.06324 | −0.4073 6.1858 | −0.007 | 0.0022 |
| Our DFT code | r2scan+rvv10 | 500 | Na2Sb2B8F32 | 12.338 | 19 | −43160.06337 | −0.3962 6.2028 | 0.022 | 0.0016 |
| Our DFT code | r2scan+rvv10 | 500 | Na2Sb2B8F32 | 12.346 | 19 | −43160.06367 | −0.4020 6.1972 | 0.006 | 0.0008 |
| Our DFT code | r2scan+rvv10 | 500 | Na2Sb2B8F32 | 12.349 | 19 | −43160.06366 | −0.4037 6.1955 | 0.002 | 0.0013 |
| Our DFT code | r2scan+rvv10 | 500 | Na2Sb2B8F32 | 12.581 | 19 | −43159.91609 | −0.4357 6.1863 | 0.045 | 0.0011 |
| Our DFT code | r2scan+rvv10 | 500 | Na2Sb2B8F32 | 12.599 | 19 | −43159.92205 | −0.4422 6.1856 | −0.035 | 0.0023 |
| Our DFT code | r2scan+rvv10 | 500 | Na2Sb2B8F32 | 12.577 | 19 | −43159.92231 | −0.4266 6.2027 | −0.004 | 0.0005 |
| Our DFT code | r2scan+rvv10 | 500 | Na2Sb2B8F32 | 12.558 | 19 | −43159.92294 | −0.4163 6.2136 | 0.013 | 0.0015 |
| Our DFT code | r2scan+rvv10 | 500 | Na2Sb2B8F32 | 12.499 | 19 | −43159.92535 | −0.3886 6.2433 | 0.061 | 0.0014 |
| Our DFT code | r2scan+rvv10 | 500 | Na2Sb2B8F32 | 12.367 | 19 | −43159.92479 | −0.3302 6.3058 | 0.213 | 0.0024 |
| Our DFT code | r2scan+rvv10 | 500 | Na2Sb2B8F32 | 12.513 | 19 | −43159.92899 | −0.4172 6.2090 | 0.011 | 0.0011 |
| Our DFT code | r2scan+rvv10 | 500 | Na2Sb2B8F32 | 12.510 | 19 | −43159.93088 | −0.4253 6.1981 | 0.002 | 0.0004 |
| Our DFT code | r2scan+rvv10 | 500 | Na2Sb2B8F32 | 12.505 | 19 | −43159.93172 | −0.4292 6.1929 | 0.001 | 0.0022 |
| Our DFT code | r2scan+rvv10 | 500 | Na2Sb2B8F32 | 12.467 | 19 | −43159.96766 | −0.4331 6.1773 | 0.007 | 0.0013 |
| Our DFT code | r2scan+rvv10 | 500 | Na2Sb2B8F32 | 12.472 | 19 | −43159.96781 | −0.4407 6.1655 | 0.003 | 0.0014 |
| Our DFT code | r2scan+rvv10 | 500 | Na2Sb2B8F32 | 12.475 | 19 | −43159.96776 | −0.4471 6.1534 | −0.003 | 0.0014 |
| Our DFT code | r2scan+rvv10 | 500 | Na2Sb2B8F32 | 12.620 | 19 | −43159.88785 | −0.4411 6.1812 | 0.021 | 0.0013 |
| Our DFT code | r2scan+rvv10 | 500 | Na2Sb2B8F32 | 12.620 | 19 | −43159.88946 | −0.4314 6.1922 | 0.005 | 0.0012 |
| Our DFT code | r2scan+rvv10 | 500 | Na2Sb2B8F32 | 12.627 | 19 | −43159.88932 | −0.4329 6.1903 | 0.003 | 0.0016 |
| Our DFT code | r2scan+rvv10 | 500 | Na2Sb2B8F32 | 12.709 | 19 | −43159.88436 | −0.4562 6.1559 | −0.047 | 0.0006 |
| Our DFT code | r2scan+rvv10 | 500 | Na2Sb2B8F32 | 12.651 | 19 | −43159.88860 | −0.4414 6.1790 | −0.004 | 0.0013 |
| Our DFT code | r2scan+rvv10 | 500 | Na2Sb2B8F32 | 12.661 | 19 | −43159.88811 | −0.4447 6.1757 | −0.006 | 0.0019 |
| Our DFT code | r2scan+rvv10 | 500 | Na2Sb2B8F32 | 12.683 | 19 | −43159.88680 | −0.4514 6.1659 | −0.003 | 0.0020 |
| Our DFT code | r2scan+rvv10 | 500 | Na2Sb2B8F32 | 12.676 | 19 | −43159.88723 | −0.4502 6.1681 | −0.002 | 0.0014 |
| Our DFT code | r2scan+rvv10 | 500 | Na2Sb2B8F32 | 12.676 | 19 | −43159.88720 | −0.4502 6.1687 | 0.002 | 0.0012 |
